# An interface by DFT for Pd: Os5Pd3

Its self-consistent runs, the preliminary ones and those for corrections included. Energies and band edges depend on the cutoff and k-points, and different programs and functionals share no zero. A gap that is reported also takes in k-points off these meshes
| Program | Functional | Cutoff (eV) | Cell | Å³/atom | k-points | Energy (eV) | Band edges on its mesh (eV) | Pressure (GPa) | Largest force (eV/Å) |
| --- | --- | --- | --- | --- | --- | --- | --- | --- | --- |
| Our DFT code | r2scan | 500 | Pd1 | 14.727 | 29 | −6985.71867 |  | 3.240 | 0.0000 |
| Our DFT code | r2scan | 500 | Pd1 | 14.913 | 195 | −6985.74016 |  | 0.002 | 0.0000 |
| Our DFT code | r2scan | 500 | Pd1 | 14.921 | 413 | −6985.73847 |  | −0.000 | 0.0000 |
| Our DFT code | r2scan | 500 | Al4O6 | 8.496 | 17 | −5590.62027 | 7.3451 14.4793 | 0.036 | 0.0379 |
| Our DFT code | r2scan | 500 | Al4O6 | 8.497 | 17 | −5590.62050 | 7.3448 14.4796 | −0.012 | 0.0003 |
| Our DFT code | r2scan | 500 | Al4O6 | 8.497 | 55 | −5590.62052 | 7.3448 14.4796 | −0.011 | 0.0004 |
| Our DFT code | r2scan | 500 | Al12O18 | 17.283 | 4 | −16767.25252 | 0.1884 5.6657 | 2.206 | 0.0153 |
| Our DFT code | r2scan | 500 | Al12O18 | 17.283 | 5 | −16767.25277 | 0.1884 5.6687 | 2.206 | 0.0153 |
| Our DFT code | r2scan | 500 | Al4O6 | 8.497 | 48 | −5590.62052 | 7.3448 14.4796 | −0.012 | 0.0003 |
| Our DFT code | r2scan | 500 | Pd5 | 30.824 | 24 | −34927.38686 |  | −1.532 | 0.0048 |
| Our DFT code | r2scan | 500 | Pd5 | 30.824 | 44 | −34927.39666 |  | −1.542 | 0.0120 |
| Our DFT code | r2scan | 500 | Pd1 | 14.921 | 3051 | −6985.73569 |  | 0.111 | 0.0000 |
| Our DFT code | r2scan | 500 | Pd5 | 30.476 | 24 | −34927.40980 |  | −1.005 | 0.0047 |
| Our DFT code | r2scan | 500 | Al12O18Pd15 | 16.035 | 8 | −121550.98798 |  | 1.182 | 0.0686 |
| Our DFT code | r2scan | 500 | Al12O18Pd15 | 16.035 | 18 | −121550.93392 |  | 1.226 | 0.0684 |
| Our DFT code | r2scan | 500 | Al12O18 | 24.053 | 18 | −16767.25272 | −1.7334 3.7469 | 1.585 | 0.0151 |
| Our DFT code | r2scan | 500 | Pd15 | 48.105 | 14 | −104782.29325 |  | −0.658 | 0.0021 |
